# A search for the whole electrode reaction for F1-1: NaTi3Al3Br4Cl18

Its self-consistent runs, the preliminary ones and those for corrections included. Energies and band edges depend on the cutoff and k-points, and different programs and functionals share no zero
| Program | Functional | Cutoff (eV) | Cell | Å³/atom | k-points | Energy (eV) | Pressure (GPa) | Largest force (eV/Å) |
| --- | --- | --- | --- | --- | --- | --- | --- | --- |
| VASP | r2scan+rvv10 (spin) | 500 | Al2Cl6 | 23.425 | 10 | −62.46462 |  | 0.0332 |
| VASP | r2scan+rvv10 | 600 | Al2Cl6 | 21.958 | 10 | −62.51105 | 0.024 | 0.0033 |
| VASP | r2scan+rvv10 | 600 | Al2Cl6 | 21.958 | 39 | −62.51158 | 0.114 | 0.0037 |
| VASP | r2scan+rvv10 (spin) | 500 | Ti8Br32 | 38.163 | 2 | −590.49854 |  | 0.1229 |
| VASP | r2scan+rvv10 | 600 | Ti8Br32 | 34.184 | 2 | −590.97671 | −0.006 | 0.0015 |
| VASP | r2scan+rvv10 | 600 | Ti8Br32 | 34.184 | 4 | −590.97827 | 0.026 | 0.0019 |
| VASP | r2scan+rvv10 (spin) | 500 | Ti2Cl8 | 28.034 | 9 | −94.36588 |  | 0.0853 |
| VASP | r2scan+rvv10 | 600 | Ti2Cl8 | 24.652 | 7 | −94.53747 | −0.017 | 0.0040 |
| VASP | r2scan+rvv10 | 600 | Ti2Cl8 | 24.459 | 8 | −94.53866 | 0.023 | 0.0045 |
| VASP | r2scan+rvv10 | 600 | Ti2Cl8 | 24.459 | 32 | −94.53924 | 0.150 | 0.0034 |
| VASP | r2scan+rvv10 (spin) | 500 | Ti2Br2Cl6 | 33.836 | 10 | −107.60960 |  | 0.0564 |
| VASP | r2scan+rvv10 | 600 | Ti2Br2Cl6 | 30.401 | 6 | −107.71948 | −0.014 | 0.0067 |
| VASP | r2scan+rvv10 | 600 | Ti2Br2Cl6 | 30.401 | 25 | −107.71940 | 0.058 | 0.0062 |
| VASP | r2scan+rvv10 (spin) | 500 | Ti4Cl16 | 32.491 | 6 | −188.58104 |  | 0.0439 |
| VASP | r2scan+rvv10 | 600 | Ti4Cl16 | 28.612 | 4 | −188.85053 | −0.004 | 0.0057 |
| VASP | r2scan+rvv10 | 600 | Ti4Cl16 | 28.612 | 15 | −188.84979 | 0.092 | 0.0081 |
| VASP | r2scan+rvv10 (spin) | 500 | Ti1Al1 | 16.063 | 24 | −22.43552 |  | 0.0000 |
| VASP | r2scan+rvv10 (spin) | 600 | Ti1Al1 | 15.962 | 63 | −22.45733 | 0.064 | 0.0000 |
| VASP | r2scan+rvv10 (spin) | 600 | Ti1Al1 | 16.031 | 63 | −22.44621 | −0.033 | 0.0000 |
| VASP | r2scan+rvv10 (spin) | 500 | Ti1Al1 | 15.962 | 126 | −22.43974 |  | 0.0000 |
| VASP | r2scan+rvv10 | 500 | Ti1Al1 | 15.962 | 126 | −22.43974 |  | 0.0000 |
| VASP | r2scan+rvv10 | 600 | Ti1Al1 | 15.962 | 312 | −22.45632 | 0.037 | 0.0000 |
| VASP | r2scan+rvv10 (spin) | 500 | Li1Br1 | 20.878 | 10 | −20.60768 |  | 0.0000 |
| VASP | r2scan+rvv10 | 600 | Li1Br1 | 20.242 | 8 | −20.60864 | 0.021 | 0.0000 |
| VASP | r2scan+rvv10 | 600 | Li1Br1 | 20.242 | 29 | −20.61835 | −0.082 | 0.0000 |
| VASP | r2scan+rvv10 (spin) | 500 | Na1Br1 | 26.321 | 10 | −19.96829 |  | 0.0000 |
| VASP | r2scan+rvv10 | 600 | Na1Br1 | 25.461 | 8 | −19.97009 | 0.025 | 0.0000 |
| VASP | r2scan+rvv10 | 600 | Na1Br1 | 25.461 | 20 | −19.97332 | 0.043 | 0.0000 |
| VASP | r2scan+rvv10 (spin) | 500 | Li1Cl1 | 16.998 | 10 | −14.03082 |  | 0.0000 |
| VASP | r2scan+rvv10 | 600 | Li1Cl1 | 16.451 | 10 | −14.03993 | −0.006 | 0.0000 |
| VASP | r2scan+rvv10 | 600 | Li1Cl1 | 16.451 | 35 | −14.04104 | 0.012 | 0.0000 |
